# The study of self-trapping for F1-1: SrLi2ThO4

Its other runs
| Program | Run | Functional | Cutoff or basis | Atoms | k-mesh | Energy (eV) | Levels round the gap (eV) |
| --- | --- | --- | --- | --- | --- | --- | --- |
| VASP | supercell | pbesol | 300 eV | 96 | one point | −690.63238 | 2.951 3.042 7.362 7.382 |
| VASP | supercell | r2scan+rvv10 | 420 eV | 96 | one point | −1684.94092 | 2.540 2.635 7.515 7.533 |
| VASP | supercell distorted for a carrier | pbesol | 300 eV | 96 | one point | −689.66038 | 3.537 3.871 7.273 7.306 |
| VASP | supercell distorted for a carrier | pbesol | 300 eV | 96 | one point | −690.31138 | 3.057 3.381 7.318 7.339 |
| VASP | supercell distorted for a carrier | pbesol | 300 eV | 96 | one point | −689.91565 | 3.270 3.612 7.318 7.336 |
| VASP | supercell distorted for a carrier | pbesol | 300 eV | 96 | one point | −689.83005 | 3.440 3.843 7.312 7.327 |
| VASP | supercell distorted for a carrier | pbesol | 300 eV | 96 | one point | −690.46584 | 3.003 3.257 7.327 7.353 |
| VASP | supercell distorted for a carrier | r2scan+rvv10 | 420 eV | 96 | one point | −1684.76212 | 2.601 2.862 7.481 7.491 |
| VASP | supercell distorted for a carrier | r2scan+rvv10 | 420 eV | 96 | one point | −1684.14033 | 3.048 3.428 7.451 7.479 |
| VASP | supercell | pbesol | 300 eV | 96 | one point | −690.63103 | 2.953 3.045 7.362 7.380 |
| VASP | supercell | pbesol | 300 eV | 96 | one point | −690.63070 | 2.952 3.044 7.360 7.379 |
| VASP | supercell distorted for a carrier | pbesol | 300 eV | 96 | one point | −690.47720 | 2.999 3.248 7.328 7.353 |
| VASP | supercell distorted for a carrier | pbesol | 300 eV | 96 | one point | −690.57099 | 3.018 3.097 7.353 7.375 |
| VASP | supercell distorted for a carrier | pbesol | 300 eV | 96 | one point | −690.49290 | 2.988 3.233 7.334 7.357 |
| VASP | supercell distorted for a carrier | pbesol | 300 eV | 96 | one point | −690.56092 | 2.985 3.129 7.349 7.377 |
